# Searches of neighbouring compositions: BaEuZnBr6

DFT here is VASP in r²SCAN+rVV10. “The potential” is a learned interatomic potential.

Ba5EuBr12, as DFT relaxed it:
Imm2; a 9.440, b 14.681, c 8.443, α 90.0, β 90.0, γ 90.0
Ba 8e 0.248 0.333 0.611
Ba 2a 0.000 0.000 0.610
Eu 2b 0.500 0.000 0.608
Br 4d 0.500 0.300 0.313
Br 4c 0.735 0.000 0.862
Br 8e 0.263 0.126 0.486
Br 4d 0.500 0.209 0.819
Br 2a 0.000 0.000 0.198
Br 2b 0.500 0.000 0.209
Ba has 9 Br at 3.22–3.50 Å; Eu has 9 Br at 3.08–3.55 Å.

The relaxation of Ba5EuBr12 on the coarser k-mesh, printed by the script:
step   energy/eV  volume/Å³  force/(eV/Å)  pressure/GPa  cycles
   1  -377.85788    576.226        0.0579          0.57      24
   2  -377.87071    587.826        0.0593        -0.126      17
   3  -377.87793    585.041        0.0033         0.004      18

VASP's OSZICAR for Ba5EuBr12, on the final 3×3×3 k-mesh:
       N       E                     dE             d eps       ncg     rms          rms(c)
DAV:   1     0.178825064320E+04    0.17883E+04   -0.60994E+04  3200   0.159E+03
DAV:   2     0.434256299325E+02   -0.17448E+04   -0.16957E+04  4400   0.556E+02
DAV:   3    -0.362109235866E+03   -0.40553E+03   -0.38027E+03  5304   0.286E+02
DAV:   4    -0.407614854945E+03   -0.45506E+02   -0.45080E+02  5416   0.125E+02
DAV:   5    -0.409262926227E+03   -0.16481E+01   -0.16408E+01  5640   0.287E+01
DAV:   6    -0.409335813949E+03   -0.72888E-01   -0.72701E-01  5160   0.312E+00    0.361E+01
DAV:   7    -0.378697646847E+03    0.30638E+02   -0.83091E+00  3992   0.120E+01    0.235E+01
DAV:   8    -0.377944148082E+03    0.75350E+00   -0.30864E+00  5512   0.715E+00    0.188E+01
DAV:   9    -0.377882571521E+03    0.61577E-01   -0.65712E-01  5416   0.256E+00    0.175E+01
DAV:  10    -0.377812418054E+03    0.70153E-01   -0.26447E-01  4952   0.150E+00    0.123E+01
DAV:  11    -0.377845107026E+03   -0.32689E-01   -0.61896E-01  4576   0.259E+00    0.133E+01
DAV:  12    -0.377874540541E+03   -0.29434E-01   -0.15048E-01  5520   0.170E+00    0.573E+00
DAV:  13    -0.377880464533E+03   -0.59240E-02   -0.45691E-02  5400   0.935E-01    0.226E+00
DAV:  14    -0.377875728205E+03    0.47363E-02   -0.22418E-02  5296   0.537E-01    0.716E-01
DAV:  15    -0.377877139076E+03   -0.14109E-02   -0.91987E-03  5640   0.306E-01    0.305E-01
DAV:  16    -0.377877685097E+03   -0.54602E-03   -0.27814E-03  6200   0.159E-01    0.833E-02
DAV:  17    -0.377877856674E+03   -0.17158E-03   -0.11116E-03  5752   0.831E-02    0.529E-02
DAV:  18    -0.377877940096E+03   -0.83422E-04   -0.51466E-04  5880   0.487E-02    0.441E-02
DAV:  19    -0.377877967725E+03   -0.27628E-04   -0.25033E-04  4976   0.305E-02    0.303E-02
DAV:  20    -0.377877977921E+03   -0.10197E-04   -0.12659E-04  3600   0.219E-02    0.232E-02
DAV:  21    -0.377877982226E+03   -0.43045E-05   -0.63591E-05  3120   0.188E-02    0.164E-02
DAV:  22    -0.377877983047E+03   -0.82128E-06   -0.32868E-05  2928   0.175E-02
   1 F= -.37787798E+03 E0= -.37787798E+03  d E =-.595354E-36  mag=     7.0000

Ba3EuZn4Br16, as DFT relaxed it:
P-1; a 7.560, b 10.064, c 19.998, α 90.8, β 90.0, γ 90.0
Ba 2i 0.326 0.246 0.372
Ba 2i 0.671 0.746 0.121
Ba 2i 0.174 0.746 0.374
Eu 2i 0.822 0.247 0.124
Zn 2i 0.750 0.496 0.333
Zn 2i 0.749 0.996 0.413
Zn 2i 0.246 0.490 0.160
Zn 2i 0.756 0.998 0.914
Br 2i 0.836 0.688 0.272
Br 2i 0.659 0.188 0.476
Br 2i 0.149 0.302 0.223
Br 2i 0.000 0.453 0.406
Br 2i 0.499 0.952 0.340
Br 2i 0.501 0.462 0.595
Br 2i 0.986 0.967 0.155
Br 2i 0.506 0.046 0.152
Br 2i 0.001 0.038 0.342
Br 2i 0.661 0.306 0.267
Br 2i 0.838 0.808 0.477
Br 2i 0.330 0.687 0.222
Br 2i 0.672 0.191 0.979
Br 2i 0.015 0.474 0.908
Br 2i 0.505 0.445 0.092
Br 2i 0.849 0.806 0.974
Ba has 8 Br at 3.28–3.35 Å; Eu has 8 Br at 3.14–3.21 Å; Zn has 4 Br at 2.39–2.43 Å.

The relaxation of Ba3EuZn4Br16 on the coarser k-mesh, printed by the script:
step   energy/eV  volume/Å³  force/(eV/Å)  pressure/GPa  cycles
   1  -812.16143   1509.024        0.0673         0.288      32
   2  -812.15297   1539.397        0.0684        -0.193      19
   3  -812.18859   1521.539        0.0167        -0.028      22

VASP's OSZICAR for Ba3EuZn4Br16, on the final 3×3×2 k-mesh:
       N       E                     dE             d eps       ncg     rms          rms(c)
DAV:   1     0.595577682654E+04    0.59558E+04   -0.16007E+05 11912   0.220E+03
DAV:   2     0.138034431783E+04   -0.45754E+04   -0.43225E+04 11344   0.658E+02
DAV:   3    -0.329136405492E+03   -0.17095E+04   -0.15928E+04 16320   0.393E+02
DAV:   4    -0.824247743895E+03   -0.49511E+03   -0.46827E+03 17448   0.257E+02
DAV:   5    -0.887467955800E+03   -0.63220E+02   -0.62381E+02 19048   0.116E+02
DAV:   6    -0.891525222628E+03   -0.40573E+01   -0.40234E+01 20304   0.289E+01    0.517E+01
DAV:   7    -0.813242550148E+03    0.78283E+02   -0.29048E+01 16680   0.687E+01    0.324E+01
DAV:   8    -0.812029736416E+03    0.12128E+01   -0.96097E+00 18432   0.134E+01    0.233E+01
DAV:   9    -0.811930214612E+03    0.99522E-01   -0.20712E+00 19120   0.555E+00    0.234E+01
DAV:  10    -0.811944699206E+03   -0.14485E-01   -0.79704E-01 19248   0.555E+00    0.156E+01
DAV:  11    -0.812166746282E+03   -0.22205E+00   -0.17394E+00 18384   0.564E+00    0.228E+01
DAV:  12    -0.812178428219E+03   -0.11682E-01   -0.65413E-01 17480   0.935E+00    0.688E+00
DAV:  13    -0.812193983276E+03   -0.15555E-01   -0.23932E-01 18672   0.191E+00    0.633E+00
DAV:  14    -0.812199499139E+03   -0.55159E-02   -0.12330E-01 19480   0.188E+00    0.205E+00
DAV:  15    -0.812208012109E+03   -0.85130E-02   -0.70463E-02 20352   0.102E+00    0.755E-01
DAV:  16    -0.812212851948E+03   -0.48398E-02   -0.43175E-02 20984   0.349E-01    0.207E-01
DAV:  17    -0.812215334779E+03   -0.24828E-02   -0.28215E-02 20720   0.397E-01    0.153E-01
DAV:  18    -0.812216963666E+03   -0.16289E-02   -0.18770E-02 21112   0.218E-01    0.233E-01
DAV:  19    -0.812218014885E+03   -0.10512E-02   -0.13032E-02 20624   0.203E-01    0.908E-02
DAV:  20    -0.812218815632E+03   -0.80075E-03   -0.81222E-03 20728   0.938E-02    0.593E-02
DAV:  21    -0.812219337461E+03   -0.52183E-03   -0.52715E-03 18728   0.656E-02    0.475E-02
DAV:  22    -0.812219663444E+03   -0.32598E-03   -0.33250E-03 14872   0.532E-02    0.544E-02
DAV:  23    -0.812219907442E+03   -0.24400E-03   -0.20741E-03 12080   0.448E-02    0.611E-02
DAV:  24    -0.812220046209E+03   -0.13877E-03   -0.13566E-03 10160   0.415E-02    0.725E-02
DAV:  25    -0.812220155786E+03   -0.10958E-03   -0.10812E-03 12512   0.529E-02    0.150E-01
DAV:  26    -0.812220181871E+03   -0.26086E-04   -0.83585E-04 11432   0.658E-02    0.784E-02
DAV:  27    -0.812220227702E+03   -0.45830E-04   -0.36083E-04  8512   0.378E-02    0.109E-01
DAV:  28    -0.812220236427E+03   -0.87250E-05   -0.26802E-04  8344   0.301E-02    0.742E-02
DAV:  29    -0.812220249232E+03   -0.12805E-04   -0.15017E-04  7728   0.268E-02    0.686E-02
DAV:  30    -0.812220256032E+03   -0.68000E-05   -0.86910E-05  7688   0.225E-02
   1 F= -.81222026E+03 E0= -.81222026E+03  d E =-.182813E-27  mag=    14.0000

Ba3EuBr8, as DFT relaxed it:
Cmc21; a 9.837, b 19.612, c 8.127, α 90.0, β 90.0, γ 90.0
Ba 8b 0.249 0.933 0.499
Ba 4a 0.500 0.687 0.503
Eu 4a 0.500 0.825 0.983
Br 8b 0.252 0.908 0.101
Br 4a 0.500 0.839 0.368
Br 4a 0.500 0.668 0.914
Br 4a 0.000 0.963 0.780
Br 8b 0.731 0.793 0.729
Br 4a 0.500 0.961 0.777
Ba has 9 Br at 3.16–3.69 Å; Eu has 7 Br at 3.09–3.16 Å.

The relaxation of Ba3EuBr8 on the coarser k-mesh, printed by the script:
step   energy/eV  volume/Å³  force/(eV/Å)  pressure/GPa  cycles
   1  -510.97243    774.272        0.0633         0.449      26
   2  -510.97906     789.86        0.0657        -0.146      16
   3  -510.99199    783.955         0.008         0.003      17

VASP's OSZICAR for Ba3EuBr8, on the final 3×3×3 k-mesh:
       N       E                     dE             d eps       ncg     rms          rms(c)
DAV:   1     0.248802045409E+04    0.24880E+04   -0.83251E+04  4416   0.160E+03
DAV:   2     0.139464910740E+03   -0.23486E+04   -0.22663E+04  5832   0.556E+02
DAV:   3    -0.470913109202E+03   -0.61038E+03   -0.56360E+03  7256   0.290E+02
DAV:   4    -0.547219313836E+03   -0.76306E+02   -0.75490E+02  7272   0.135E+02
DAV:   5    -0.550535408395E+03   -0.33161E+01   -0.32993E+01  7712   0.344E+01
DAV:   6    -0.550708745039E+03   -0.17334E+00   -0.17288E+00  7024   0.431E+00    0.501E+01
DAV:   7    -0.511484780771E+03    0.39224E+02   -0.12558E+01  5428   0.133E+01    0.320E+01
DAV:   8    -0.511016277548E+03    0.46850E+00   -0.49240E+00  7712   0.799E+00    0.244E+01
DAV:   9    -0.510955941675E+03    0.60336E-01   -0.11558E+00  7104   0.275E+00    0.234E+01
DAV:  10    -0.510859101857E+03    0.96840E-01   -0.48020E-01  7032   0.184E+00    0.167E+01
DAV:  11    -0.510965868637E+03   -0.10677E+00   -0.11186E+00  6384   0.320E+00    0.213E+01
DAV:  12    -0.510983112886E+03   -0.17244E-01   -0.24524E-01  7200   0.202E+00    0.105E+01
DAV:  13    -0.510997539095E+03   -0.14426E-01   -0.87093E-02  7472   0.113E+00    0.684E+00
DAV:  14    -0.510991212439E+03    0.63267E-02   -0.49751E-02  7776   0.792E-01    0.196E+00
DAV:  15    -0.510992494817E+03   -0.12824E-02   -0.17662E-02  7720   0.362E-01    0.897E-01
DAV:  16    -0.510993624749E+03   -0.11299E-02   -0.76156E-03  7792   0.220E-01    0.227E-01
DAV:  17    -0.510993952373E+03   -0.32762E-03   -0.34921E-03  8088   0.126E-01    0.843E-02
DAV:  18    -0.510994144173E+03   -0.19180E-03   -0.17173E-03  8128   0.718E-02    0.203E-01
DAV:  19    -0.510994231207E+03   -0.87034E-04   -0.87968E-04  7560   0.435E-02    0.144E-01
DAV:  20    -0.510994269726E+03   -0.38519E-04   -0.45307E-04  5664   0.321E-02    0.809E-02
DAV:  21    -0.510994292465E+03   -0.22739E-04   -0.25059E-04  4208   0.261E-02    0.393E-02
DAV:  22    -0.510994304658E+03   -0.12193E-04   -0.14897E-04  3760   0.208E-02    0.197E-02
DAV:  23    -0.510994309316E+03   -0.46580E-05   -0.74757E-05  3552   0.187E-02    0.693E-03
DAV:  24    -0.510994313365E+03   -0.40494E-05   -0.42421E-05  3432   0.151E-02
   1 F= -.51099431E+03 E0= -.51099431E+03  d E =-.315512E-14  mag=    14.0000

Ba2EuZn3Br12, as DFT relaxed it:
P-1; a 8.894, b 10.562, c 12.982, α 77.4, β 79.4, γ 73.9
Ba 2i 0.005 0.747 0.003
Ba 2i 0.669 0.915 0.666
Eu 2i 0.666 0.417 0.663
Zn 2i 0.759 0.137 0.370
Zn 2i 0.900 0.545 0.304
Zn 2i 0.433 0.788 0.039
Br 2i 0.767 0.042 0.051
Br 2i 0.887 0.618 0.613
Br 2i 0.000 0.107 0.248
Br 2i 0.655 0.565 0.423
Br 2i 0.191 0.823 0.465
Br 2i 0.473 0.825 0.207
Br 2i 0.002 0.743 0.260
Br 2i 0.678 0.929 0.410
Br 2i 0.448 0.696 0.714
Br 2i 0.672 0.767 0.917
Br 2i 0.857 0.500 0.139
Br 2i 0.653 0.417 0.910
Ba has 8 Br at 3.26–3.36 Å; Eu has 8 Br at 3.16–3.20 Å; Zn has 4 Br at 2.40–2.42 Å.

The relaxation of Ba2EuZn3Br12 on the coarser k-mesh, printed by the script:
step   energy/eV  volume/Å³  force/(eV/Å)  pressure/GPa  cycles
   1   -614.3889   1125.824        0.0667         0.244      31
   2  -614.37876   1148.483        0.0643         -0.18      19
   3  -614.40532   1133.335        0.0095         0.003      20

VASP's OSZICAR for Ba2EuZn3Br12, on the final 3×3×2 k-mesh:
       N       E                     dE             d eps       ncg     rms          rms(c)
DAV:   1     0.437398530957E+04    0.43740E+04   -0.12329E+05  9220   0.218E+03
DAV:   2     0.960315307975E+03   -0.34137E+04   -0.32025E+04  9168   0.651E+02
DAV:   3    -0.286470378494E+03   -0.12468E+04   -0.11578E+04 12536   0.374E+02
DAV:   4    -0.630650128614E+03   -0.34418E+03   -0.32944E+03 13640   0.239E+02
DAV:   5    -0.670034249442E+03   -0.39384E+02   -0.38881E+02 14808   0.104E+02
DAV:   6    -0.672512469371E+03   -0.24782E+01   -0.24571E+01 15632   0.248E+01    0.513E+01
DAV:   7    -0.614917958117E+03    0.57595E+02   -0.22858E+01 12840   0.686E+01    0.323E+01
DAV:   8    -0.614280446065E+03    0.63751E+00   -0.76838E+00 14232   0.139E+01    0.242E+01
DAV:   9    -0.614216504773E+03    0.63941E-01   -0.18116E+00 14696   0.531E+00    0.235E+01
DAV:  10    -0.614233012746E+03   -0.16508E-01   -0.69970E-01 14960   0.570E+00    0.153E+01
DAV:  11    -0.614380597023E+03   -0.14758E+00   -0.11177E+00 14296   0.474E+00    0.180E+01
DAV:  12    -0.614416461538E+03   -0.35865E-01   -0.38784E-01 13408   0.851E+00    0.635E+00
DAV:  13    -0.614426333074E+03   -0.98715E-02   -0.10927E-01 14792   0.230E+00    0.358E+00
DAV:  14    -0.614423003620E+03    0.33295E-02   -0.60426E-02 15016   0.173E+00    0.104E+00
DAV:  15    -0.614425945970E+03   -0.29424E-02   -0.27991E-02 16280   0.721E-01    0.312E-01
DAV:  16    -0.614427764416E+03   -0.18184E-02   -0.14016E-02 15960   0.383E-01    0.270E-01
DAV:  17    -0.614428417264E+03   -0.65285E-03   -0.87496E-03 16240   0.332E-01    0.899E-02
DAV:  18    -0.614428912538E+03   -0.49527E-03   -0.55305E-03 16312   0.161E-01    0.878E-02
DAV:  19    -0.614429190912E+03   -0.27837E-03   -0.35966E-03 16248   0.103E-01    0.626E-02
DAV:  20    -0.614429402986E+03   -0.21207E-03   -0.23494E-03 16072   0.897E-02    0.332E-02
DAV:  21    -0.614429551955E+03   -0.14897E-03   -0.15594E-03 14800   0.584E-02    0.249E-02
DAV:  22    -0.614429637394E+03   -0.85440E-04   -0.97489E-04 12600   0.546E-02    0.112E-02
DAV:  23    -0.614429711281E+03   -0.73886E-04   -0.60970E-04 10080   0.374E-02    0.157E-02
DAV:  24    -0.614429751964E+03   -0.40683E-04   -0.39473E-04  7968   0.336E-02    0.466E-03
DAV:  25    -0.614429776721E+03   -0.24757E-04   -0.24845E-04  6872   0.279E-02    0.547E-03
DAV:  26    -0.614429791843E+03   -0.15121E-04   -0.17122E-04  6472   0.237E-02    0.447E-03
DAV:  27    -0.614429802207E+03   -0.10364E-04   -0.11166E-04  6312   0.207E-02    0.479E-03
DAV:  28    -0.614429809476E+03   -0.72690E-05   -0.76272E-05  6240   0.185E-02
   1 F= -.61442981E+03 E0= -.61442981E+03  d E =-.934906E-42  mag=    14.0000

ZnBr2, as DFT relaxed it:
P42/nmc (origin choice 1); a 3.843, b 3.843, c 11.454, α 90.0, β 90.0, γ 90.0
Zn 2a 0.000 0.000 0.000
Br 4d 0.500 0.000 0.128
Zn has 4 Br at 2.42 Å.

The relaxation of ZnBr2 on the coarser k-mesh, printed by the script:
step  energy/eV  volume/Å³  force/(eV/Å)  pressure/GPa  cycles
   1  -75.29761    180.406        0.0385        -0.685       8
   2  -75.31369    176.814        0.0467        -0.466      11
   3  -75.33043    170.227        0.0238        -0.087      12
   4  -75.33119    168.441        0.0034         0.071      10
   5  -75.33118    169.151         0.002         0.007      11

VASP's OSZICAR for ZnBr2, on the final 6×6×2 k-mesh:
       N       E                     dE             d eps       ncg     rms          rms(c)
DAV:   1    -0.753679003494E+02   -0.75368E+02   -0.10346E+00  2488   0.165E+01    0.113E+00
DAV:   2    -0.753347975362E+02    0.33103E-01   -0.20401E-01  2360   0.153E+01    0.283E-01
DAV:   3    -0.753350640727E+02   -0.26654E-03   -0.10856E-02  2800   0.298E+00    0.166E-01
DAV:   4    -0.753350733481E+02   -0.92755E-05   -0.34331E-03  2632   0.544E-01    0.633E-02
DAV:   5    -0.753350873671E+02   -0.14019E-04   -0.32594E-04  2664   0.352E-01    0.252E-02
DAV:   6    -0.753350030626E+02    0.84304E-04   -0.77457E-05  2640   0.199E-01    0.508E-03
DAV:   7    -0.753350133642E+02   -0.10302E-04   -0.70627E-06  2184   0.319E-02    0.291E-03
DAV:   8    -0.753350156452E+02   -0.22809E-05   -0.19022E-06  1472   0.213E-02    0.937E-04
DAV:   9    -0.753350175414E+02   -0.18963E-05   -0.60174E-07  1232   0.124E-02    0.407E-04
DAV:  10    -0.753350175233E+02    0.18169E-07   -0.22270E-07  1160   0.133E-02
   1 F= -.75335018E+02 E0= -.75335018E+02  d E =-.332720E-13

Br, as DFT relaxed it:
Cmce; a 6.776, b 4.182, c 8.652, α 90.0, β 90.0, γ 90.0
Br 8f 0.500 0.646 0.117
Br–Br contacts of 2.36 Å.

The relaxation of Br on the coarser k-mesh, printed by the script:
step  energy/eV  volume/Å³  force/(eV/Å)  pressure/GPa  cycles
   1  -52.21474    136.246        0.0557        -0.662       7
   2  -52.23058    133.533        0.0527        -0.547       9
   3  -52.26442    127.345        0.0112        -0.397      10
   4  -52.26892    119.713        0.0194         0.273      11
   5  -52.27252     123.01        0.0198        -0.044      10
   6  -52.27262    122.603        0.0126         0.039       9

VASP's OSZICAR for Br, on the final 9×9×4 k-mesh:
       N       E                     dE             d eps       ncg     rms          rms(c)
DAV:   1    -0.522728698828E+02   -0.52273E+02   -0.50107E-01  4856   0.392E+00    0.344E-01
DAV:   2    -0.522728690685E+02    0.81425E-06   -0.12284E-02  6104   0.526E-01    0.220E-01
DAV:   3    -0.522726440329E+02    0.22504E-03   -0.31074E-03  5552   0.272E-01    0.415E-02
DAV:   4    -0.522726588731E+02   -0.14840E-04   -0.49470E-04  5800   0.962E-02    0.270E-02
DAV:   5    -0.522726794501E+02   -0.20577E-04   -0.51083E-05  5856   0.389E-02    0.733E-03
DAV:   6    -0.522726788041E+02    0.64605E-06   -0.17114E-06  5408   0.592E-03
   1 F= -.52272679E+02 E0= -.52272679E+02  d E =-.150736E-13

Zn, as DFT relaxed it:
P63/mmc; a 2.604, b 2.604, c 4.843, α 90.0, β 90.0, γ 120.0
Zn 2c 0.333 0.667 0.250
Zn has 12 neighbours at 2.60–2.85 Å.

The relaxation of Zn on the coarser k-mesh, printed by the script:
step  energy/eV  volume/Å³  force/(eV/Å)  pressure/GPa  cycles
   1  -17.00328     28.966             0        -1.543       7
   2  -17.00461     28.389             0        -0.042      10
   3  -17.00319     28.182             0         1.445      11
   4  -17.00615     28.435             0         0.099      10

VASP's OSZICAR for Zn, on the final 15×15×7 k-mesh:
       N       E                     dE             d eps       ncg     rms          rms(c)
DAV:   1    -0.170646590798E+02   -0.17065E+02   -0.71358E-01 10224   0.214E+01    0.147E+00
DAV:   2    -0.169965380678E+02    0.68121E-01   -0.40969E-01  9984   0.193E+01    0.206E-01
DAV:   3    -0.169961151531E+02    0.42291E-03   -0.14013E-02  9248   0.351E+00    0.881E-02
DAV:   4    -0.169959216898E+02    0.19346E-03   -0.81515E-04 11712   0.557E-01    0.245E-02
DAV:   5    -0.169959323335E+02   -0.10644E-04   -0.93482E-05  8352   0.289E-01    0.388E-03
DAV:   6    -0.169959486733E+02   -0.16340E-04   -0.24525E-06 10624   0.239E-02    0.349E-04
DAV:   7    -0.169959488236E+02   -0.15032E-06   -0.70938E-08  5088   0.764E-03
   1 F= -.16995949E+02 E0= -.16995487E+02  d E =-.923947E-03

BaBr3, as DFT relaxed it:
P21/m; a 5.760, b 5.378, c 8.575, α 90.0, β 99.3, γ 90.0
Ba 2e 0.299 0.250 0.712
Br 2e 0.403 0.250 0.128
Br 2e 0.091 0.750 0.872
Br 2e 0.758 0.250 0.542
Ba has 9 Br at 3.21–3.53 Å.

The relaxation of BaBr3 on the coarser k-mesh, printed by the script:
step   energy/eV  volume/Å³  force/(eV/Å)  pressure/GPa  cycles
   1  -147.71708    281.199        0.0635        -0.409       9
   2  -147.74806    275.556        0.0708        -0.123       9
   3  -147.78199    271.223        0.0787         0.004       9
   4  -147.81525    267.172        0.0879         0.124       9
   5  -147.84554    263.341        0.0847         0.257       9
   6  -147.86663    260.032        0.0627         0.379       9
   7  -147.87369    259.845         0.045         0.232      16
   8    -147.876    260.574        0.0202         0.143      12
   9  -147.87706      261.3        0.0049         0.059      12
  10  -148.20126      261.3        0.0806        -0.183       8
  11  -148.19353    266.552        0.0852        -0.709      11
  12  -148.22356    261.804        0.0132         0.093       8
  13  -148.22471    262.093        0.0043         0.003      12

VASP's OSZICAR for BaBr3, on the final 6×6×4 k-mesh:
       N       E                     dE             d eps       ncg     rms          rms(c)
DAV:   1    -0.148233451634E+03   -0.14823E+03   -0.16384E+00  6096   0.825E+00    0.103E+00
DAV:   2    -0.148230763371E+03    0.26883E-02   -0.90222E-02  7408   0.209E+00    0.634E-01
DAV:   3    -0.148224823391E+03    0.59400E-02   -0.41976E-02  6984   0.899E-01    0.177E-01
DAV:   4    -0.148224599092E+03    0.22430E-03   -0.70663E-03  6400   0.441E-01    0.955E-02
DAV:   5    -0.148224685515E+03   -0.86423E-04   -0.71697E-04  7152   0.149E-01    0.339E-02
DAV:   6    -0.148224707525E+03   -0.22010E-04   -0.61859E-05  6512   0.403E-02    0.113E-02
DAV:   7    -0.148224709201E+03   -0.16762E-05   -0.11258E-05  5880   0.270E-02
   1 F= -.14822471E+03 E0= -.14822471E+03  d E =-.211667E-14

Ba, as DFT relaxed it:
Im-3m; a 5.033, b 5.033, c 5.033, α 90.0, β 90.0, γ 90.0
Ba 2a 0.000 0.000 0.000
Ba has 14 neighbours at 4.36–5.03 Å.

The relaxation of Ba on the coarser k-mesh, printed by the script:
step  energy/eV  volume/Å³  force/(eV/Å)  pressure/GPa  cycles
   1  -27.34898       62.5             0         0.163       8
   2   -27.3496     63.758             0        -0.013       9

VASP's OSZICAR for Ba, on the final 9×9×9 k-mesh:
       N       E                     dE             d eps       ncg     rms          rms(c)
DAV:   1    -0.273521812157E+02   -0.27352E+02   -0.33021E-01  2352   0.181E+00    0.549E-01
DAV:   2    -0.273538133131E+02   -0.16321E-02   -0.52923E-03  3120   0.294E-01    0.316E-01
DAV:   3    -0.273544645634E+02   -0.65125E-03   -0.86395E-04  3088   0.101E-01    0.391E-02
DAV:   4    -0.273545128129E+02   -0.48249E-04   -0.32369E-05  3024   0.190E-02    0.232E-02
DAV:   5    -0.273545118953E+02    0.91756E-06   -0.25850E-05  3008   0.158E-02    0.958E-03
DAV:   6    -0.273545124474E+02   -0.55209E-06   -0.94235E-07  3296   0.289E-03    0.649E-03
DAV:   7    -0.273545136628E+02   -0.12154E-05   -0.29929E-07  3200   0.155E-03    0.670E-04
DAV:   8    -0.273545139005E+02   -0.23770E-06   -0.14587E-08  1776   0.417E-04
   1 F= -.27354514E+02 E0= -.27351497E+02  d E =-.603327E-02

Eu2Br5, as DFT relaxed it:
P21/m; a 7.734, b 4.239, c 13.441, α 90.0, β 91.7, γ 90.0
Eu 2e 0.564 0.750 0.349
Eu 2e 0.058 0.750 0.846
Br 2e 0.304 0.750 0.516
Br 2e 0.950 0.750 0.320
Br 2e 0.653 0.750 0.129
Br 2e 0.161 0.750 0.067
Br 2e 0.664 0.750 0.724
Eu has 7 or 8 Br at 2.91–3.41 Å.

The relaxation of Eu2Br5 on the coarser k-mesh, printed by the script:
step   energy/eV  volume/Å³  force/(eV/Å)  pressure/GPa  cycles
   1   -316.3674    458.812        0.0704         -0.41      40
   2  -316.40533    449.667        0.0675         -0.16      37
   3  -316.43205    440.309        0.0439         0.047      31
   4  -316.43348    440.452        0.0102         -0.02      20

VASP's OSZICAR for Eu2Br5, on the final 8×5×3 k-mesh:
       N       E                     dE             d eps       ncg     rms          rms(c)
DAV:   1     0.153477063327E+04    0.15348E+04   -0.60752E+04 17280   0.158E+03
DAV:   2     0.926253503245E+02   -0.14421E+04   -0.12909E+04 19032   0.386E+02
DAV:   3    -0.289173370495E+03   -0.38180E+03   -0.35067E+03 20028   0.204E+02
DAV:   4    -0.328545358793E+03   -0.39372E+02   -0.38551E+02 25912   0.773E+01
DAV:   5    -0.329945810478E+03   -0.14005E+01   -0.13894E+01 28960   0.166E+01
DAV:   6    -0.330044408053E+03   -0.98598E-01   -0.98369E-01 33504   0.247E+00    0.727E+01
DAV:   7    -0.312918244538E+03    0.17126E+02   -0.24364E+01 22656   0.272E+01    0.551E+01
DAV:   8    -0.320066083169E+03   -0.71478E+01   -0.66340E+00 28296   0.367E+01    0.474E+01
DAV:   9    -0.317408811341E+03    0.26573E+01   -0.22069E+00 27256   0.185E+01    0.394E+01
DAV:  10    -0.317840920160E+03   -0.43211E+00   -0.41856E+00 27936   0.281E+01    0.330E+01
DAV:  11    -0.316261286331E+03    0.15796E+01   -0.17685E+00 25288   0.202E+01    0.241E+01
DAV:  12    -0.318152668219E+03   -0.18914E+01   -0.45858E+00 28776   0.246E+01    0.200E+01
DAV:  13    -0.317652792768E+03    0.49988E+00   -0.61022E-01 27168   0.714E+00    0.150E+01
DAV:  14    -0.316459762165E+03    0.11930E+01   -0.84073E-01 28392   0.107E+01    0.992E+00
DAV:  15    -0.317094484943E+03   -0.63472E+00   -0.25461E-01 27752   0.838E+00    0.129E+01
DAV:  16    -0.316399578708E+03    0.69491E+00   -0.20608E-01 28224   0.959E+00    0.961E+00
DAV:  17    -0.316527247589E+03   -0.12767E+00   -0.16688E-01 25944   0.210E+00    0.117E+01
DAV:  18    -0.316453785005E+03    0.73463E-01   -0.23768E-02 28216   0.119E+00    0.990E+00
DAV:  19    -0.316506097897E+03   -0.52313E-01   -0.10492E-02 30192   0.543E-01    0.113E+01
DAV:  20    -0.316333227779E+03    0.17287E+00   -0.10101E-01 25944   0.137E+00    0.851E+00
DAV:  21    -0.316402361456E+03   -0.69134E-01   -0.51668E-02 25956   0.120E+00    0.630E+00
DAV:  22    -0.316442739008E+03   -0.40378E-01   -0.13570E-02 24780   0.622E-01    0.653E+00
DAV:  23    -0.316446843674E+03   -0.41047E-02   -0.17886E-02 27368   0.851E-01    0.789E+00
DAV:  24    -0.316450408709E+03   -0.35650E-02   -0.60521E-03 24796   0.105E+00    0.869E+00
DAV:  25    -0.316447772204E+03    0.26365E-02   -0.22606E-03 25336   0.304E-01    0.909E+00
DAV:  26    -0.316435293776E+03    0.12478E-01   -0.66195E-04 27156   0.147E-01    0.884E+00
DAV:  27    -0.316450924442E+03   -0.15631E-01   -0.81553E-04 25148   0.204E-01    0.920E+00
DAV:  28    -0.316536305622E+03   -0.85381E-01   -0.18933E-02 26304   0.122E+00    0.113E+01
DAV:  29    -0.316521568962E+03    0.14737E-01   -0.15199E-02 28324   0.220E+00    0.108E+01
DAV:  30    -0.316432696568E+03    0.88872E-01   -0.73435E-02 29688   0.281E+00    0.566E+00
DAV:  31    -0.316443954640E+03   -0.11258E-01   -0.20641E-02 25404   0.117E+00    0.374E+00
DAV:  32    -0.316455727262E+03   -0.11773E-01   -0.17223E-02 27608   0.829E-01    0.176E+00
DAV:  33    -0.316461823578E+03   -0.60963E-02   -0.33435E-03 25084   0.550E-01    0.129E+00
DAV:  34    -0.316495442120E+03   -0.33619E-01   -0.15923E-01 27416   0.147E+00    0.461E+00
DAV:  35    -0.316492878865E+03    0.25633E-02   -0.77106E-03 23208   0.593E-01    0.499E+00
DAV:  36    -0.316476102520E+03    0.16776E-01   -0.39621E-03 25656   0.476E-01    0.369E+00
DAV:  37    -0.316480747505E+03   -0.46450E-02   -0.60690E-03 27612   0.138E+00    0.268E+00
DAV:  38    -0.316475761316E+03    0.49862E-02   -0.31400E-02 29872   0.141E+00    0.108E+00
DAV:  39    -0.316480894552E+03   -0.51332E-02   -0.38056E-03 25340   0.453E-01    0.123E+00
DAV:  40    -0.316482142843E+03   -0.12483E-02   -0.82377E-04 27376   0.173E-01    0.133E+00
DAV:  41    -0.316482436819E+03   -0.29398E-03   -0.32190E-03 27056   0.484E-01    0.604E-01
DAV:  42    -0.316483048291E+03   -0.61147E-03   -0.68928E-04 25920   0.223E-01    0.326E-01
DAV:  43    -0.316483452570E+03   -0.40428E-03   -0.43702E-04 27264   0.161E-01    0.469E-01
DAV:  44    -0.316483420813E+03    0.31758E-04   -0.98891E-05 23728   0.899E-02    0.446E-01
DAV:  45    -0.316483331050E+03    0.89763E-04   -0.99759E-05 21616   0.623E-02    0.293E-01
DAV:  46    -0.316483525215E+03   -0.19417E-03   -0.25701E-04 22104   0.106E-01    0.518E-01
DAV:  47    -0.316483290082E+03    0.23513E-03   -0.31505E-04 24704   0.118E-01    0.220E-01
DAV:  48    -0.316483312766E+03   -0.22684E-04   -0.10226E-04 23656   0.595E-02    0.614E-02
DAV:  49    -0.316483349073E+03   -0.36307E-04   -0.24929E-05 16624   0.483E-02    0.134E-01
DAV:  50    -0.316483329848E+03    0.19225E-04   -0.42062E-05 10360   0.334E-02    0.405E-02
DAV:  51    -0.316483325985E+03    0.38625E-05   -0.46306E-06 12048   0.321E-02
   1 F= -.31648333E+03 E0= -.31643334E+03  d E =-.999638E-01  mag=    26.0000

Eu5Br8, as DFT relaxed it:
C2/m; a 20.441, b 4.430, c 13.836, α 90.0, β 129.5, γ 90.0
Eu 4i 0.190 0.000 0.711
Eu 4i 0.980 0.500 0.632
Eu 2a 0.000 0.000 0.000
Br 4i 0.049 0.000 0.255
Br 4i 0.207 0.500 0.581
Br 4i 0.377 0.000 0.925
Br 4i 0.831 0.500 0.164
Eu has 4 to 6 Br at 2.99–3.01 Å.

The relaxation of Eu5Br8 on the coarser k-mesh, printed by the script:
step   energy/eV  volume/Å³  force/(eV/Å)  pressure/GPa  cycles
   1  -325.39455    509.413         0.106        -0.451      39
   2    -325.421     499.29        0.1097        -0.182      37
   3  -325.49671    492.857        0.0822        -0.084      28
   4   -325.5489     485.32        0.0907         0.003      26
   5  -325.57086    480.451        0.0362         0.003      25
   6  -325.57277    482.294        0.0279        -0.014      18
   7  -325.57371    482.365        0.0042         0.028      19
   8  -325.57313    484.265        0.0105         -0.07      19
   9  -325.57355    483.374        0.0066         0.009      20
  10  -325.57248    485.583        0.0122        -0.074      18
  11  -325.57329     484.22        0.0016        -0.099      22
  12  -325.57354    483.613        0.0045         0.087      22
  13  -325.50306    496.175        0.2139        -0.255      25
  14  -325.57311    484.352        0.0143         -0.08      30
  15   -325.5734     483.91        0.0034         0.022      20
  16  -325.57367    482.365        0.0035        -0.032      28
  17  -325.56339    472.779        0.0108         0.254      30
  18  -325.57347    482.951        0.0029         0.004      17
  19   -325.5466    495.862        0.0686        -0.453      20
  20  -325.57319    484.088        0.0045        -0.096      26
  21   -325.5734    483.513        0.0027        -0.064      24

VASP's OSZICAR for Eu5Br8, on the final 8×4×3 k-mesh:
       N       E                     dE             d eps       ncg     rms          rms(c)
DAV:   1     0.157701674051E+04    0.15770E+04   -0.61781E+04 23005   0.153E+03
DAV:   2     0.108583942438E+03   -0.14684E+04   -0.13211E+04 25430   0.364E+02
DAV:   3    -0.292831988947E+03   -0.40142E+03   -0.36702E+03 26960   0.202E+02
DAV:   4    -0.334693301386E+03   -0.41861E+02   -0.41186E+02 34880   0.790E+01
DAV:   5    -0.336301040790E+03   -0.16077E+01   -0.15966E+01 40860   0.166E+01
DAV:   6    -0.336489034878E+03   -0.18799E+00   -0.18746E+00 44680   0.355E+00    0.811E+01
DAV:   7    -0.322960080608E+03    0.13529E+02   -0.17908E+01 32725   0.206E+01    0.533E+01
DAV:   8    -0.325103681760E+03   -0.21436E+01   -0.74910E+00 38200   0.123E+01    0.461E+01
DAV:   9    -0.325253656722E+03   -0.14997E+00   -0.14094E+00 39195   0.362E+00    0.436E+01
DAV:  10    -0.325377750275E+03   -0.12409E+00   -0.46079E-01 39680   0.293E+00    0.342E+01
DAV:  11    -0.325509926039E+03   -0.13218E+00   -0.69025E-01 31350   0.319E+00    0.425E+01
DAV:  12    -0.325572886797E+03   -0.62961E-01   -0.46466E-01 39470   0.390E+00    0.104E+01
DAV:  13    -0.325564884458E+03    0.80023E-02   -0.12040E-01 39810   0.185E+00    0.128E+00
DAV:  14    -0.325568448811E+03   -0.35644E-02   -0.42859E-02 41870   0.973E-01    0.107E+00
DAV:  15    -0.325570369195E+03   -0.19204E-02   -0.17551E-02 39930   0.434E-01    0.678E-01
DAV:  16    -0.325570756092E+03   -0.38690E-03   -0.12470E-02 36020   0.377E-01    0.379E-01
DAV:  17    -0.325571482058E+03   -0.72597E-03   -0.55306E-03 41520   0.184E-01    0.364E-01
DAV:  18    -0.325571920246E+03   -0.43819E-03   -0.25384E-03 37940   0.147E-01    0.198E-01
DAV:  19    -0.325572391241E+03   -0.47100E-03   -0.34823E-03 30900   0.188E-01    0.125E-01
DAV:  20    -0.325572534362E+03   -0.14312E-03   -0.10791E-03 42580   0.947E-02    0.161E-01
DAV:  21    -0.325572580408E+03   -0.46046E-04   -0.51200E-04 40260   0.677E-02    0.181E-01
DAV:  22    -0.325572625617E+03   -0.45209E-04   -0.43797E-04 31680   0.490E-02    0.102E-01
DAV:  23    -0.325572643390E+03   -0.17772E-04   -0.17054E-04 37360   0.312E-02    0.831E-02
DAV:  24    -0.325572649480E+03   -0.60903E-05   -0.10465E-04 28190   0.254E-02    0.356E-02
DAV:  25    -0.325572654655E+03   -0.51754E-05   -0.53844E-05 27910   0.174E-02    0.177E-02
DAV:  26    -0.325572658972E+03   -0.43172E-05   -0.32031E-05 22230   0.150E-02    0.131E-02
DAV:  27    -0.325572660249E+03   -0.12771E-05   -0.17816E-05 19170   0.124E-02
   1 F= -.32557266E+03 E0= -.32557218E+03  d E =-.962451E-03  mag=    35.0058

The lowest states of the two searches for ZnBr2, in the potential:
group    atoms  Å³/atom  meV/atom
P42/nmc      6    27.99       0.0
P42/nmc      6    28.00       0.0
P-4m2       18    28.04       1.0
P42/nmc     12    28.08       1.5
P42/nmc     12    28.09       1.5
I-42d        6    28.32       1.6
I-42d        6    28.31       1.6
P42/nmc     24    28.23       2.0
P42/nmc     24    28.25       2.0
Cmcm        24    28.23       2.1
Cmcm        24    28.22       2.1
I41/amd     24    28.21       2.1

The lowest of them:
P42/nmc (origin choice 1); a 3.841, b 3.841, c 11.388, α 90.0, β 90.0, γ 90.0
Zn 2b 0.000 0.000 0.500
Br 4d 0.500 0.000 0.129
Zn has 4 Br at 2.42 Å.

The lowest states of the two searches for EuBr2, in the potential:
group  atoms  Å³/atom  meV/atom
Pnma      12    29.11       0.0
Pnma      12    29.11       0.0
Pbca      24    32.20       3.4
Pbca      24    32.20       3.4
P21/c     24    30.23       5.0
P21/c     24    30.23       5.0
Pnma      12    29.50       5.3
Pnma      12    29.50       5.3
Pnma      12    33.29       5.3
P-62m      9    28.71       5.6
P-62m      9    28.71       5.6
P21/m      6    32.99       5.8

The lowest of them:
Pnma; a 7.867, b 4.723, c 9.402, α 90.0, β 90.0, γ 90.0
Eu 4c 0.747 0.250 0.114
Br 4c 0.357 0.750 0.574
Br 4c 0.979 0.750 0.335
Eu has 9 Br at 3.05–3.64 Å.

The lowest states of the two searches for BaBr2, in the potential:
group  atoms  Å³/atom  meV/atom
Pnma      12    33.10       0.0
Pnma      12    33.10       0.0
P-62m      9    32.88       2.1
P-62m      9    32.88       2.1
Pnma      24    32.92       6.2
Pnma      24    32.92       6.2
P21/m     18    33.00       7.7
P21/m     18    32.99       7.7
Fm-3m      3    36.96       7.9
Fm-3m      3    36.96       7.9
P-6       27    32.92       9.0
P-6       27    32.93       9.0

The lowest of them:
Pnma; a 8.192, b 4.914, c 9.867, α 90.0, β 90.0, γ 90.0
Ba 4c 0.248 0.750 0.381
Br 4c 0.643 0.750 0.430
Br 4c 0.471 0.250 0.170
Ba has 9 Br at 3.19–3.71 Å.

The lowest states of the two searches for Ba3EuBr8, in the potential:
group  atoms  Å³/atom  meV/atom
Cmc21     24    32.26       0.0
Cmc21     24    32.26       0.0
Pmn21     24    32.28       0.2
Pmn21     24    32.27       0.2
Pm        24    32.16       1.8
Cm        24    32.16       2.0
Cm        24    32.16       2.0
P21/m     24    32.19       2.0
P21/m     24    32.18       2.0
P21/m     24    32.16       2.0
P-1       24    32.16       2.0
P21/m     24    32.19       2.6

The lowest of them:
Cmc21; a 9.802, b 19.525, c 8.091, α 90.0, β 90.0, γ 90.0
Ba 8b 0.249 0.933 0.999
Ba 4a 0.500 0.687 0.002
Eu 4a 0.500 0.825 0.483
Br 8b 0.251 0.908 0.602
Br 4a 0.500 0.839 0.870
Br 4a 0.500 0.668 0.411
Br 4a 0.000 0.962 0.279
Br 8b 0.732 0.794 0.229
Br 4a 0.500 0.961 0.276
Ba has 9 Br at 3.15–3.68 Å; Eu has 7 Br at 3.09–3.15 Å.

The lowest states of the two searches for Ba5EuBr12, in the potential:
group  atoms  Å³/atom  meV/atom
Imm2      18    32.01       0.0
Imm2      18    32.01       0.0
P-62m     18    32.02       0.3
P-62m     18    32.02       0.3
C2        36    32.02       0.6
Cm        36    32.03       0.9
Pmm2      18    32.05       1.9
Pmm2      18    32.04       1.9
Pc        36    32.55       2.7
Pc        36    32.55       2.7
P1        36    32.54       2.7
P21       36    32.53       2.9

The lowest of them:
Imm2; a 9.432, b 14.569, c 8.387, α 90.0, β 90.0, γ 90.0
Ba 8e 0.249 0.333 0.611
Ba 2a 0.000 0.000 0.610
Eu 2b 0.500 0.000 0.609
Br 4d 0.500 0.299 0.314
Br 4c 0.738 0.000 0.863
Br 8e 0.261 0.126 0.486
Br 4d 0.500 0.208 0.818
Br 2a 0.000 0.000 0.198
Br 2b 0.500 0.000 0.208
Ba has 9 Br at 3.20–3.48 Å; Eu has 9 Br at 3.09–3.50 Å.

The lowest states of the two searches for Ba2EuZn3Br12, in the potential:
group   atoms  Å³/atom  meV/atom
P-1        36    31.27       0.0
P-1        36    31.27       0.3
P-1        36    31.27       0.3
P-1        36    31.26       0.4
P-1        36    31.26       0.4
P1         36    31.27       0.4
P1         36    31.27       0.4
P-1        36    31.29       0.5
C2/m       36    31.30       0.5
C2/m       36    31.30       0.5
C2         36    31.26       0.6
P-421c     36    30.99       7.1

The lowest of them:
P-1; a 8.892, b 10.522, c 12.935, α 77.6, β 79.7, γ 73.8
Ba 2i 0.003 0.748 0.003
Ba 2i 0.669 0.915 0.666
Eu 2i 0.666 0.417 0.664
Zn 2i 0.760 0.137 0.369
Zn 2i 0.900 0.542 0.304
Zn 2i 0.433 0.789 0.039
Br 2i 0.770 0.043 0.050
Br 2i 0.886 0.620 0.613
Br 2i 0.001 0.108 0.248
Br 2i 0.656 0.561 0.423
Br 2i 0.191 0.825 0.464
Br 2i 0.475 0.825 0.208
Br 2i 0.001 0.741 0.260
Br 2i 0.677 0.930 0.410
Br 2i 0.448 0.697 0.715
Br 2i 0.672 0.769 0.916
Br 2i 0.856 0.500 0.137
Br 2i 0.655 0.416 0.911
Ba has 8 Br at 3.25–3.33 Å; Eu has 8 Br at 3.16–3.19 Å; Zn has 4 Br at 2.40–2.42 Å.

The lowest states of the two searches for BaEu2Zn3Br12, in the potential:
group  atoms  Å³/atom  meV/atom
P-1       36    30.39       0.0
P-1       36    30.39       0.0
P-1       36    30.37       0.4
P-1       36    30.37       0.4
P-1       36    30.40       0.5
P-1       36    30.40       0.5
C2/m      36    30.43       0.5
P1        36    30.38       0.7
P-1       36    29.88       9.0
P-1       36    29.88       9.0
P-1       36    29.89       9.3
P-1       36    29.89       9.3

The lowest of them:
P-1; a 7.177, b 10.612, c 15.354, α 110.2, β 94.2, γ 90.0
Ba 2i 0.669 0.084 0.669
Eu 2i 0.334 0.415 0.332
Eu 2i 0.002 0.250 0.001
Zn 2i 0.223 0.418 0.831
Zn 2i 0.111 0.257 0.508
Zn 2i 0.554 0.079 0.155
Br 2i 0.263 0.082 0.550
Br 2i 0.147 0.954 0.910
Br 2i 0.050 0.586 0.789
Br 2i 0.185 0.704 0.425
Br 2i 0.067 0.203 0.793
Br 2i 0.921 0.821 0.660
Br 2i 0.286 0.465 0.546
Br 2i 0.414 0.831 0.676
Br 2i 0.616 0.748 0.881
Br 2i 0.485 0.613 0.240
Br 2i 0.388 0.866 0.113
Br 2i 0.249 0.502 0.999
Ba has 8 Br at 3.26–3.32 Å; Eu has 8 Br at 3.13–3.22 Å; Zn has 4 Br at 2.40–2.43 Å.

The lowest states of the two searches for Ba3EuZn4Br16, in the potential:
group  atoms  Å³/atom  meV/atom
P-1       48    31.44       0.0
P2        24    31.45       0.1
P2        24    31.45       0.1
C2        48    31.45       0.4
P2        48    31.43       0.5
P1        24    31.48       4.2
P1        48    31.49       4.4
C2/c      48    31.49       4.4
C2        24    31.49       4.5
C2/m      48    31.50       4.6
P2        24    31.49      11.9
P1        24    31.62      13.8

The lowest of them:
P-1; a 7.525, b 10.073, c 19.909, α 89.2, β 90.0, γ 90.0
Ba 2i 0.677 0.246 0.628
Ba 2i 0.326 0.747 0.878
Ba 2i 0.823 0.747 0.626
Eu 2i 0.180 0.247 0.876
Zn 2i 0.249 0.495 0.667
Zn 2i 0.251 0.997 0.587
Zn 2i 0.754 0.491 0.839
Zn 2i 0.245 0.998 0.085
Br 2i 0.163 0.688 0.728
Br 2i 0.341 0.191 0.525
Br 2i 0.849 0.302 0.777
Br 2i 0.998 0.456 0.594
Br 2i 0.503 0.955 0.660
Br 2i 0.497 0.463 0.405
Br 2i 0.014 0.968 0.845
Br 2i 0.493 0.044 0.847
Br 2i 0.997 0.036 0.658
Br 2i 0.339 0.304 0.731
Br 2i 0.161 0.808 0.523
Br 2i 0.669 0.689 0.778
Br 2i 0.330 0.192 0.022
Br 2i 0.985 0.475 0.092
Br 2i 0.493 0.448 0.907
Br 2i 0.152 0.805 0.026
Ba has 8 Br at 3.26–3.33 Å; Eu has 8 Br at 3.14–3.21 Å; Zn has 4 Br at 2.39–2.42 Å.
